# Fermi surface and conduction: In2Ni3Si3, polymorph S4

The nominal charges in In2Ni3Si3 are In +3, Ni +2 and Si -4.

The Fermi surface of state S4, which stands for 100% of the polymorph at 300 K (VASP, r²SCAN without spin polarisation or U; no spin–orbit coupling; BoltzTraP2; directions are Cartesian; ± is the change on a mesh twice as coarse)
| Quantity at 300 K | Value |
| --- | --- |
| Bands that are partly filled | 9 |
| The widest one's width (eV) | 0.90 |
| States per eV and atom | 0.34 ± 0.05 |
| Mean σ/τ (10¹⁹ S/(m s)) | 9.5 ± 2.8 |
| Unscreened plasma energy along (0.69, −0.03, 0.73) (eV) | 1.5 ± 0.6 |
| Unscreened plasma energy along (0.72, −0.04, −0.69) (eV) | 1.7 ± 0.4 |
| Unscreened plasma energy along (0.05, 1.00, −0.01) (eV) | 2.95 ± 0.29 |
| Root mean square speed (10⁶ m/s) | 0.28 |
| Resistivity times free path, for grains side by side (10⁻¹⁶ Ω m²) | 33 ± 9 |
| Seebeck coefficient with one time between collisions (μV/K) | 0 ± 5 |

Conditions
With the bands that adjoin them, those at the Fermi level span at least 2.5 eV. A large cell folds its bands, so one band's width doesn't show that the electrons are localised. Two bands touch within 0.1 eV of the Fermi level. The Fourier series rounds that crossing, which tends to make the density of states too high and the speeds too low.

Wall time and hardware
VASP, r²SCAN, the density and the bands on the dense mesh, with their sums; 64 atoms; 21895 s on 60 CPUs (AMD EPYC)
